# Excerpts of the magnetic runs: K5Mn5Se3Br9 (part 5 of 5)

These runs are our DFT code's, and start from VASP's structure. Unless another functional is named they are based on r²SCAN, with a Hubbard U where the polymorph has one.

The nominal charges in K5Mn5Se3Br9 are K +1, Mn +2, Se -2 and Br -1.

Our DFT code, the lowest of the runs with spin–orbit coupling, polymorph S8. Fully relativistic potentials give this energy a zero of its own.
Magnetization: |M| = 0.0002 μB,  M = (+0.0001, -0.0000, +0.0001) μB
E sigma→0 (E₀):  -137566.861494 eV
--- Hubbard shell moments (per corrected site; Tr N in electrons; μ in μ_B) ---
  shell 0 (Mn): Tr N=5.2376  μ_S=(+3.1933, +0.0270, -3.4769)  μ_L=(+0.0054, +0.0000, -0.0048)  μ=(+3.1987, +0.0270, -3.4817)
  shell 1 (Mn): Tr N=5.2106  μ_S=(+3.2233, +0.0272, -3.5095)  μ_L=(+0.0050, +0.0000, -0.0061)  μ=(+3.2283, +0.0272, -3.5157)
  shell 2 (Mn): Tr N=5.2583  μ_S=(-3.1778, -0.0268, +3.4602)  μ_L=(-0.0052, -0.0000, +0.0055)  μ=(-3.1829, -0.0268, +3.4656)
  shell 3 (Mn): Tr N=5.2064  μ_S=(+3.2277, +0.0272, -3.5144)  μ_L=(+0.0052, +0.0001, -0.0059)  μ=(+3.2329, +0.0273, -3.5204)
  shell 4 (Mn): Tr N=5.2226  μ_S=(+3.2080, +0.0270, -3.4932)  μ_L=(+0.0033, +0.0000, -0.0053)  μ=(+3.2113, +0.0271, -3.4985)
  (the other shells' lines are left out)



Our DFT code, high-frequency dielectric tensor by linear response in HSE06, polymorph S8, and the hybrid's share of exact exchange
  3.240    0.007    0.100
  0.007    3.367    0.006
  0.100    0.006    3.190
3 / trace = 3 / 9.797 = 0.306
Our DFT code warned that the k-mesh looks too coarse for this response.

On the structure relaxed in r2SCAN+EpsX+D4, polymorph S8 (44 atoms, Cm, 29.992 Å³ an atom). The gaps are between the points of a coarse k-mesh, and so are upper limits
method and order                E (eV)         gap (eV)  net moment (μB)  moments (μB)
r2SCAN+EpsX+D4, lowest order    -137647.90277  4.579     0.0              Mn |m| 4.48 to 4.62
r2SCAN+EpsX+D4, parallel spins  -137647.57526  3.938     50.0             Mn |m| 4.50 to 4.63
HSE06+D4, lowest order          -137392.65129  3.156     0.0              Mn |m| 4.40 to 4.56

The lowest order's own cell after that relaxation, and its moments over 0.3 μB, polymorph S8
a =   0.0019  -8.3453   0.0017  (Å; length 8.345)
b =  10.8731  -2.0887   0.0211  (Å; length 11.072)
c =   4.0712   2.0825  14.5515  (Å; length 15.253)
element  fractional position   moment (μB)
Mn       0.6993 0.4184 0.2157  +4.51
Mn       0.1827 0.7110 0.4446  +4.60
Mn       0.9920 0.4173 0.3858  -4.48
Mn       0.1385 0.3787 0.9323  +4.62
Mn       0.3316 0.6763 0.0019  +4.51
Mn       0.1991 0.4182 0.2156  +4.52
Mn       0.6827 0.7115 0.4450  -4.61
Mn       0.4916 0.4175 0.3857  -4.48
Mn       0.6387 0.3788 0.9326  -4.62
Mn       0.8319 0.6758 0.0026  -4.50

Starting structure, polymorph S80, as r²SCAN+rVV10 relaxed it
atoms  volume (Å³ an atom)
22     30.087

Our DFT code, linear response in r²SCAN+U, polymorph S80, in a first state, with U in = Mn 4.0 eV, cell repeated 2×1×1
Crystal: 44 atoms, lattice volume = 1323.839 Å³
Mn (atom 5 and its equivalents): n₀ = 5.2076, χ₀ = -0.0608 eV⁻¹, χ = -0.0514 eV⁻¹, U = 3.003 eV
Mn (atom 6 and its equivalents): n₀ = 5.2209, χ₀ = -0.0664 eV⁻¹, χ = -0.0551 eV⁻¹, U = 3.060 eV
Mn (atom 7 and its equivalents): n₀ = 5.2075, χ₀ = -0.0598 eV⁻¹, χ = -0.0510 eV⁻¹, U = 2.903 eV
Mn (atom 8 and its equivalents): n₀ = 5.1906, χ₀ = -0.0554 eV⁻¹, χ = -0.0483 eV⁻¹, U = 2.639 eV
Mn (atom 9 and its equivalents): n₀ = 5.2114, χ₀ = -0.0614 eV⁻¹, χ = -0.0518 eV⁻¹, U = 3.016 eV

Our DFT code, linear response in r²SCAN+U, polymorph S80, in the lowest state of the search below, with U in = Mn 2.92 eV, cell repeated 2×1×1
Crystal: 44 atoms, lattice volume = 1323.839 Å³
Mn (atom 5 and its equivalents): n₀ = 5.2329, χ₀ = -0.0719 eV⁻¹, χ = -0.0588 eV⁻¹, U = 3.117 eV
Mn (atom 6 and its equivalents): n₀ = 5.2481, χ₀ = -0.0788 eV⁻¹, χ = -0.0630 eV⁻¹, U = 3.159 eV
Mn (atom 7 and its equivalents): n₀ = 5.2333, χ₀ = -0.0709 eV⁻¹, χ = -0.0584 eV⁻¹, U = 3.023 eV
Mn (atom 8 and its equivalents): n₀ = 5.2138, χ₀ = -0.0654 eV⁻¹, χ = -0.0553 eV⁻¹, U = 2.790 eV
Mn (atom 9 and its equivalents): n₀ = 5.2373, χ₀ = -0.0726 eV⁻¹, χ = -0.0592 eV⁻¹, U = 3.124 eV

U by element, polymorph S80. The U used comes from the state before the last search, as the mean over that element's sites, and the last column is how far it moves when recalculated in that search's lowest state
element  U used (eV)  from             change (eV)
Mn       2.92         linear response  0.12

Occupation-matrix control in r²SCAN+U, polymorph S80, Mn with 5 electrons: 5 of 5 starts converged (the shell has 1 high-spin filling), and the lowest 5 are listed
start                        above lowest (eV an ion)  gap (eV)  moments (μB)
↑ z2 xz yz x2-y2 xy, ↓ none  0.0000                    2.09      Mn |m| 4.44 to 4.55
↑ z2 yz x2-y2 xy, ↓ x2-y2    0.0000                    2.09      Mn |m| 4.44 to 4.55
↑ z2 xz x2-y2 xy, ↓ x2-y2    0.0000                    2.09      Mn |m| 4.44 to 4.55
↑ z2 x2-y2 xy, ↓ z2 x2-y2    2.3568                    1.35      Mn |m| 0.85 to 2.86
↑ z2 yz x2-y2, ↓ z2 x2-y2    2.4362                    2.10      Mn |m| 0.89 to 0.95

Our DFT code, U-ramping in r²SCAN+U, polymorph S80 (some columns)
ramp step   1: up U = 0.0000 eV  F+E_penalty+E_count = -68833.93539537 eV  (n_scf = 20, accepted)
ramp step   2: up U = 0.2500 eV  F+E_penalty+E_count = -68833.72631645 eV  (n_scf = 11, accepted)
ramp step   3: up U = 0.5000 eV  F+E_penalty+E_count = -68833.52237373 eV  (n_scf = 11, accepted)
ramp step   4: up U = 1.0000 eV  F+E_penalty+E_count = -68833.12942970 eV  (n_scf = 12, accepted)
ramp step   5: up U = 1.5000 eV  F+E_penalty+E_count = -68832.75564641 eV  (n_scf = 12, accepted)
ramp step   6: up U = 2.2500 eV  F+E_penalty+E_count = -68832.22895295 eV  (n_scf = 12, accepted)
ramp step   7: up U = 2.9200 eV  F+E_penalty+E_count = -68831.79082384 eV  (n_scf = 12, accepted)

The routes to the ground state at that U, polymorph S80. Each is named for its start, which the run is free to leave. The fillings tried have the nominal charge's count of electrons, or one within an electron of it. Where none of them beat the state that the search began with, an element's lowest filling is that state's
route                          E (eV)        gap (eV)  moments (μB)
lowest of all                  -68831.90933  2.349     Mn +4.45,-4.41,+4.44,+4.53,-4.44
each element's lowest filling  -68831.79082  2.09      Mn +4.46,+4.44,+4.46,+4.55,+4.46
Our code's search              -68831.90933  2.349     Mn +4.45,-4.41,+4.44,+4.53,-4.44
U-ramping                      -68831.79082  2.09      Mn +4.46,+4.44,+4.46,+4.55,+4.46

The state that goes on, after relaxation of the cell and atoms in r²SCAN+U+D4, polymorph S80
state      atoms  volume (Å³ an atom)  space group  E (eV)        gap (eV)  moments (μB)
filling 1  22     31.043               Cm           -68833.68524  2.023     Mn +4.50,+4.47,+4.49,+4.58,+4.50

The primitive cell to which the supercells and wavevectors below refer, and its spins, polymorph S80
a =   4.2009   0.0020   0.0015  (Å; length 4.201)
b =   2.0935  10.2072  -0.0210  (Å; length 10.420)
c =   2.0900   2.7831  15.9234  (Å; length 16.299)
element  fractional position   moment (μB)
Mn       0.2918 0.6747 0.1090  +4.50
Mn       0.9777 0.4453 0.9675  +4.47
Mn       0.2878 0.2563 0.5358  +4.49
Mn       0.3890 0.7124 0.8810  +4.58
Mn       0.9589 0.9345 0.5161  +4.50

Collinear spin orders in r²SCAN+U, polymorph S80: the lowest 14 of 40, each against parallel spins in its own supercell (rows of the matrix on the primitive cell)
supercell    spins       above parallel (meV a primitive cell)  gap (eV)
101/010/002  uduuududdd  -105.643                               2.80
101/010/002  udduuduudd  -105.292                               2.79
101/011/002  uuduuddudd  -105.155                               2.79
101/011/002  uuuuuddddd  -105.018                               2.80
101/010/002  uuduuddudd  -104.949                               2.79
101/010/002  uududddudu  -104.560                               2.79
101/010/002  uuuudddddu  -104.556                               2.80
101/010/002  uuddudduud  -92.730                                2.87
101/010/002  uuududddud  -92.660                                2.88
101/010/002  ududdduduu  -92.207                                2.88
101/010/002  uddddduuuu  -92.104                                2.87
100/010/001  uduud       -91.878                                2.26
100/011/002  uuududddud  -91.297                                2.39
100/011/002  uuddddduuu  -91.210                                2.42

The order that is called the lowest from here on, polymorph S80
uduuududdd in 101/010/002

Heisenberg fit, E = −Σ J s·s′ over pairs of unit spins within 8.0 Å, polymorph S80: 40 orders, rms energy 71.949 meV, rms miss of an order that is left out 0.187 meV
pair   distance (Å)  pairs a cell  J (meV)         error (meV)
Mn–Mn  3.53–3.54     2             -9.271          0.267
Mn–Mn  3.64–3.64     1             -5.237          0.033
Mn–Mn  3.96–3.96     2             -6.171          0.213
Mn–Mn  4.12–4.12     2             -7.199          0.195
Mn–Mn  4.20–4.20     5             -4.842          0.006
Mn–Mn  5.55–5.57     2             0.503           0.016
Mn–Mn  6.31–6.31     2             -0.124          0.016
Mn–Mn  6.88–6.88     1             -0.043          0.028
Mn–Mn  6.91–6.92     2             not determined
Mn–Mn  7.14–7.14     2             not determined
Mn–Mn  7.17–7.17     1             -0.035          0.028
Mn–Mn  7.23–7.23     2             not determined
Mn–Mn  7.47–7.47     1             0.016           0.027
Mn–Mn  7.50–7.50     1             -0.245          0.028
Mn–Mn  7.55–7.55     1             0.005           0.027
Mn–Mn  7.81–7.81     1             -0.093          0.026
Mn–Mn  7.84–7.84     1             -0.008          0.026

Our DFT code, HSE06, polymorph S80, the lowest order, run in supercell 101/010/002
Crystal: 44 atoms, lattice volume = 1365.891 Å³
Magnetization: 0.0000 μB (231.0000 up, 231.0000 down)
Absolute magnetization: 49.2931 μB (∫|ρ↑−ρ↓|, with the PAW one-centre terms)
E sigma→0 (E₀):  -137383.859395 eV

Our DFT code, HSE06, polymorph S80, a rival (udduuduudd in 101/010/002), run in supercell 101/010/002
Crystal: 44 atoms, lattice volume = 1365.891 Å³
Magnetization: 0.0000 μB (231.0000 up, 231.0000 down)
Absolute magnetization: 49.3133 μB (∫|ρ↑−ρ↓|, with the PAW one-centre terms)
E sigma→0 (E₀):  -137383.857678 eV

That rival above the lowest order, polymorph S80. It is the closest among the orders that fit one supercell with the lowest, kept their moments before the hybrid and differ from it in the fitted pairs' alignments. The hybrid's difference is rounded to a hundredth of a meV
functional  meV a primitive cell
r²SCAN+U    0.351
HSE06       0.860



The lowest order after its own relaxation in r²SCAN+U+D4, polymorph S80. A supercell has its own k-mesh, so this energy doesn't compare with the primitive cell's
state         atoms  volume (Å³ an atom)  space group  E (eV)         gap (eV)  moments (μB)
lowest order  44     30.911               P1           -137667.60942  2.817     Mn |m| 4.42 to 4.56



Our DFT code, the lowest of the runs with spin–orbit coupling, polymorph S80. Fully relativistic potentials give this energy a zero of its own.
Magnetization: |M| = 0.0000 μB,  M = (-0.0000, -0.0000, +0.0000) μB
E sigma→0 (E₀):  -137566.486673 eV
--- Hubbard shell moments (per corrected site; Tr N in electrons; μ in μ_B) ---
  shell 0 (Mn): Tr N=5.2378  μ_S=(+4.7144, +0.0428, -0.2863)  μ_L=(+0.0079, +0.0000, -0.0006)  μ=(+4.7223, +0.0428, -0.2870)
  shell 1 (Mn): Tr N=5.2579  μ_S=(-4.6890, -0.0430, +0.2847)  μ_L=(-0.0064, +0.0001, +0.0006)  μ=(-4.6954, -0.0429, +0.2853)
  shell 2 (Mn): Tr N=5.2332  μ_S=(+4.7249, +0.0432, -0.2869)  μ_L=(+0.0094, +0.0002, -0.0005)  μ=(+4.7343, +0.0435, -0.2874)
  shell 3 (Mn): Tr N=5.2144  μ_S=(+4.7470, +0.0432, -0.2882)  μ_L=(+0.0081, -0.0002, -0.0005)  μ=(+4.7551, +0.0430, -0.2887)
  shell 4 (Mn): Tr N=5.2407  μ_S=(+4.7126, +0.0428, -0.2861)  μ_L=(+0.0071, +0.0000, -0.0007)  μ=(+4.7196, +0.0428, -0.2868)
  (the other shells' lines are left out)



Our DFT code, high-frequency dielectric tensor by linear response in HSE06, polymorph S80, and the hybrid's share of exact exchange
  3.337   -0.007   -0.006
 -0.007    3.173   -0.013
 -0.006   -0.013    3.176
3 / trace = 3 / 9.686 = 0.31
Our DFT code warned that the k-mesh looks too coarse for this response.

On the structure relaxed in r2SCAN+EpsX+D4, polymorph S80 (44 atoms, P1, 30.466 Å³ an atom). The gaps are between the points of a coarse k-mesh, and so are upper limits
method and order                E (eV)         gap (eV)  net moment (μB)  moments (μB)
r2SCAN+EpsX+D4, lowest order    -137647.32486  4.689     0.0              Mn |m| 4.44 to 4.58
r2SCAN+EpsX+D4, parallel spins  -137647.01464  3.88      50.0             Mn |m| 4.47 to 4.59
HSE06+D4, lowest order          -137392.58577  3.253     0.0              Mn |m| 4.35 to 4.51

The lowest order's own cell after that relaxation, and its moments over 0.3 μB, polymorph S80
a =   8.3196   0.0016  -0.0051  (Å; length 8.320)
b =  -2.0701 -10.1715   0.0147  (Å; length 10.380)
c =   2.1065  -2.7850 -15.8390  (Å; length 16.219)
element  fractional position   moment (μB)
Mn       0.1983 0.3243 0.8915  +4.49
Mn       0.9695 0.5518 0.0327  -4.44
Mn       0.4112 0.7453 0.4641  +4.49
Mn       0.6414 0.2897 0.1171  +4.58
Mn       0.7380 0.0650 0.4844  +4.48
Mn       0.6983 0.3243 0.8915  -4.49
Mn       0.4695 0.5518 0.0327  +4.44
Mn       0.9112 0.7453 0.4641  -4.49
Mn       0.1414 0.2897 0.1171  -4.58
Mn       0.2380 0.0650 0.4844  -4.48

Starting structure, polymorph S9, as r²SCAN+rVV10 relaxed it
atoms  volume (Å³ an atom)
44     29.789

Our DFT code, linear response in r²SCAN+U, polymorph S9, in a first state, with U in = Mn 4.0 eV, cell repeated 2×1×1
Crystal: 88 atoms, lattice volume = 2621.440 Å³
Mn (atom 10 and its equivalents): n₀ = 5.1924, χ₀ = -0.0608 eV⁻¹, χ = -0.0515 eV⁻¹, U = 2.952 eV
Mn (atom 11 and its equivalents): n₀ = 5.1878, χ₀ = -0.0514 eV⁻¹, χ = -0.0454 eV⁻¹, U = 2.566 eV
Mn (atom 12 and its equivalents): n₀ = 5.2182, χ₀ = -0.0651 eV⁻¹, χ = -0.0546 eV⁻¹, U = 2.963 eV
Mn (atom 13 and its equivalents): n₀ = 5.1852, χ₀ = -0.0498 eV⁻¹, χ = -0.0442 eV⁻¹, U = 2.509 eV
Mn (atom 14 and its equivalents): n₀ = 5.2018, χ₀ = -0.0580 eV⁻¹, χ = -0.0497 eV⁻¹, U = 2.886 eV
Mn (atom 15 and its equivalents): n₀ = 5.1869, χ₀ = -0.0588 eV⁻¹, χ = -0.0502 eV⁻¹, U = 2.923 eV
Mn (atom 16 and its equivalents): n₀ = 5.1873, χ₀ = -0.0513 eV⁻¹, χ = -0.0453 eV⁻¹, U = 2.583 eV
Mn (atom 17 and its equivalents): n₀ = 5.2155, χ₀ = -0.0645 eV⁻¹, χ = -0.0541 eV⁻¹, U = 2.954 eV
(the other sites' lines are left out, though they count in each element's mean)

Our DFT code, linear response in r²SCAN+U, polymorph S9, in the lowest state of the search below, with U in = Mn 2.77 eV, cell repeated 2×1×1
Crystal: 88 atoms, lattice volume = 2621.440 Å³
Mn (atom 10 and its equivalents): n₀ = 5.2210, χ₀ = -0.0745 eV⁻¹, χ = -0.0605 eV⁻¹, U = 3.087 eV
Mn (atom 11 and its equivalents): n₀ = 5.2134, χ₀ = -0.0617 eV⁻¹, χ = -0.0528 eV⁻¹, U = 2.738 eV
Mn (atom 12 and its equivalents): n₀ = 5.2492, χ₀ = -0.0792 eV⁻¹, χ = -0.0636 eV⁻¹, U = 3.085 eV
Mn (atom 13 and its equivalents): n₀ = 5.2103, χ₀ = -0.0596 eV⁻¹, χ = -0.0514 eV⁻¹, U = 2.680 eV
Mn (atom 14 and its equivalents): n₀ = 5.2301, χ₀ = -0.0702 eV⁻¹, χ = -0.0579 eV⁻¹, U = 3.020 eV
Mn (atom 15 and its equivalents): n₀ = 5.2151, χ₀ = -0.0723 eV⁻¹, χ = -0.0592 eV⁻¹, U = 3.059 eV
Mn (atom 16 and its equivalents): n₀ = 5.2126, χ₀ = -0.0615 eV⁻¹, χ = -0.0526 eV⁻¹, U = 2.755 eV
Mn (atom 17 and its equivalents): n₀ = 5.2463, χ₀ = -0.0784 eV⁻¹, χ = -0.0631 eV⁻¹, U = 3.077 eV
(the other sites' lines are left out, though they count in each element's mean)

U by element, polymorph S9. The U used comes from the state before the last search, as the mean over that element's sites, and the last column is how far it moves when recalculated in that search's lowest state
element  U used (eV)  from             change (eV)
Mn       2.77         linear response  0.15

Occupation-matrix control in r²SCAN+U, polymorph S9, Mn with 5 electrons: 5 of 5 starts converged (the shell has 1 high-spin filling), and the lowest 5 are listed
start                        above lowest (eV an ion)  gap (eV)  moments (μB)
↑ z2 xz yz x2-y2 xy, ↓ none  0.0000                    2.16      Mn |m| 4.47 to 4.58
↑ xz yz x2-y2 xy, ↓ xz       1.2110                    0.38      Mn |m| 2.88 to 4.50 Se |m| 0.01 to 0.12
↑ xz yz x2-y2 xy, ↓ yz       1.2110                    0.38      Mn |m| 2.88 to 4.50 Se |m| 0.01 to 0.12
↑ xz yz xy, ↓ xz yz          2.1472                    1.31      Mn |m| 0.90 to 4.46
↑ xz yz xy, ↓ yz xy          2.4327                    2.23      Mn |m| 0.87 to 0.97

Our DFT code, U-ramping in r²SCAN+U, polymorph S9 (some columns)
ramp step   1: up U = 0.0000 eV  F+E_penalty+E_count = -137667.89477224 eV  (n_scf = 21, accepted)
ramp step   2: up U = 0.2500 eV  F+E_penalty+E_count = -137667.50618943 eV  (n_scf = 12, accepted)
ramp step   3: up U = 0.5000 eV  F+E_penalty+E_count = -137667.12709886 eV  (n_scf = 12, accepted)
ramp step   4: up U = 1.0000 eV  F+E_penalty+E_count = -137666.39654358 eV  (n_scf = 12, accepted)
ramp step   5: up U = 1.5000 eV  F+E_penalty+E_count = -137665.70143530 eV  (n_scf = 12, accepted)
ramp step   6: up U = 2.2500 eV  F+E_penalty+E_count = -137664.72168565 eV  (n_scf = 12, accepted)
ramp step   7: up U = 2.7700 eV  F+E_penalty+E_count = -137664.08424649 eV  (n_scf = 12, accepted)

The routes to the ground state at that U, polymorph S9. Each is named for its start, which the run is free to leave. The fillings tried have the nominal charge's count of electrons, or one within an electron of it. Where none of them beat the state that the search began with, an element's lowest filling is that state's
route                          E (eV)         gap (eV)  moments (μB)
lowest of all                  -137664.31079  2.728     Mn |m| 4.44 to 4.57
each element's lowest filling  -137664.08424  2.164     Mn |m| 4.47 to 4.58
Our code's search              -137664.31079  2.728     Mn |m| 4.44 to 4.57
U-ramping                      -137664.08425  2.164     Mn |m| 4.47 to 4.58

The state that goes on, after relaxation of the cell and atoms in r²SCAN+U+D4, polymorph S9
state      atoms  volume (Å³ an atom)  space group  E (eV)         gap (eV)  moments (μB)
filling 1  44     30.591               Cm           -137667.84881  2.079     Mn |m| 4.50 to 4.61

The primitive cell to which the supercells and wavevectors below refer, and its spins, polymorph S9
a =  -0.0000  -4.2303  -0.0000  (Å; length 4.230)
b = -10.9070   2.1151   0.0255  (Å; length 11.110)
c =  -1.7161   2.1149 -29.1678  (Å; length 29.295)
element  fractional position   moment (μB)
Mn       0.8173 0.0289 0.6070  +4.51
Mn       0.6693 0.6156 0.7243  +4.59
Mn       0.3131 0.9324 0.6952  +4.50
Mn       0.3464 0.7277 0.9665  +4.61
Mn       0.2192 0.9530 0.4867  +4.51
Mn       0.3356 0.5641 0.1080  +4.54
Mn       0.1924 0.1633 0.2225  +4.59
Mn       0.8397 0.4821 0.1982  +4.50
Mn       0.8722 0.2711 0.4745  +4.59
Mn       0.6991 0.3982 0.0014  +4.52

Collinear spin orders in r²SCAN+U, polymorph S9: the lowest 14 of 35, each against parallel spins in its own supercell (rows of the matrix on the primitive cell)
supercell    spins                 above parallel (meV a primitive cell)  gap (eV)
200/010/001  dduuuddududduddduuud  -198.819                               2.67
200/010/001  duuuuddududduddduuud  -195.713                               2.69
101/011/002  udduduuddduudduudduu  -195.625                               2.69
101/011/002  ddududuuudduuudddudu  -195.603                               2.68
200/010/001  duuuuddududduddduuuu  -191.242                               2.72
100/010/001  uuddddduuu            -188.696                               2.68
110/020/001  duudduuduuudduuddudd  -177.849                               2.83
100/010/001  uuduuuudud            -176.649                               2.48
100/010/001  uuduuddudu            -175.381                               2.63
100/010/001  uududduudd            -174.346                               2.75
110/020/001  duudddddduudduuuuuud  -174.144                               2.81
110/020/001  udddudduudduuuduuddu  -174.048                               2.80
100/010/001  uddddudddd            -173.542                               2.63
100/010/001  uuddddduud            -172.564                               2.59

The order that is called the lowest from here on, polymorph S9
dduuuddududduddduuud in 200/010/001

Heisenberg fit, E = −Σ J s·s′ over pairs of unit spins within 8.5 Å, polymorph S9: 35 orders, rms energy 143.005 meV, rms miss of an order that is left out 10.750 meV
pair   distance (Å)  pairs a cell  J (meV)         error (meV)
Mn–Mn  3.45–3.46     4             -17.723         0.614
Mn–Mn  4.06–4.25     22            -3.038          0.183
Mn–Mn  4.41–4.56     2             -0.561          0.968
Mn–Mn  5.35–5.51     2             0.893           1.028
Mn–Mn  5.87–5.88     1             -3.055          1.406
Mn–Mn  6.08–6.22     5             -0.670          0.448
Mn–Mn  6.82–6.94     8             -0.265          0.464
Mn–Mn  7.13–7.32     12            1.058           0.264
Mn–Mn  7.34–7.50     11            0.444           0.259
Mn–Mn  7.55–7.72     7             -0.037          0.295
Mn–Mn  7.80–7.96     7             not determined
Mn–Mn  8.11–8.31     3             not determined
Mn–Mn  8.46–8.46     10            not determined

Our DFT code, HSE06, polymorph S9, the lowest order, run in supercell 200/010/001
Crystal: 88 atoms, lattice volume = 2691.967 Å³
Magnetization: -10.0000 μB (457.0000 up, 467.0000 down)
Absolute magnetization: 98.5432 μB (∫|ρ↑−ρ↓|, with the PAW one-centre terms)
E sigma→0 (E₀):  -274767.493557 eV

Our DFT code, HSE06, polymorph S9, a rival (duuuuddududduddduuud in 200/010/001), run in supercell 200/010/001
Crystal: 88 atoms, lattice volume = 2691.967 Å³
Magnetization: 0.0000 μB (462.0000 up, 462.0000 down)
Absolute magnetization: 98.4450 μB (∫|ρ↑−ρ↓|, with the PAW one-centre terms)
E sigma→0 (E₀):  -274767.488480 eV

That rival above the lowest order, polymorph S9. It is the closest among the orders that fit one supercell with the lowest, kept their moments before the hybrid and differ from it in the fitted pairs' alignments. The hybrid's difference is rounded to a hundredth of a meV
functional  meV a primitive cell
r²SCAN+U    3.106
HSE06       2.540

Classical Monte Carlo on the fitted couplings, without anisotropy, polymorph S9. Those that aren't determined keep the damped fit's own values. The order parameter m is the root of the spins' share in their strongest wavevector, and the other columns are the largest cell's. χ is from the net moment's mean square with nothing subtracted, so in a cell with a net moment it grows with the cell
T (K)  m, 800 spins  m, 1680 spins  m, 2880 spins  C (k_B a spin)  χ (μB/T a spin)  net moment / saturation  wavevector
2      0.518         0.501          0.496          0.96            0.0515           0.003                    0.389 0.25 0.5
5.06   0.464         0.421          0.387          1.00            0.0488           0.004                    0.389 0.25 0.5
6.71   0.445         0.355          0.342          0.96            0.0486           0.005                    0.389 0.25 0.5
8.91   0.360         0.283          0.246          1.32            0.0465           0.005                    0.389 0.375 0.5
11     0.296         0.222          0.196          1.13            0.0421           0.005                    0.389 0.25 0.5
14.6   0.258         0.196          0.152          1.02            0.0445           0.006                    0 0.375 0

Peaks in that Monte Carlo, polymorph S9
spins  peak of m's variance (K)  maximum of smoothed C (K)  its height (k_B a spin)
800    6.68                      8.3                        1.24
1680   5.34                      8.91                       1.28
2880   3.23                      10                         1.25
peak of m's variance for 8 sets of couplings drawn from the fit's errors, each cooled through half as many temperatures, 800 spins (K): 4.87, 4.56, 7.71, 5.09, 5.03, 6.48, 10.75, 6.96
their standard deviation (K): 2.08
m at the lowest temperature (2 K), from the smallest cell to the largest: 0.518, 0.501, 0.496
the largest cell's strongest wavevector at the 1 temperatures below the peak: 0.389 0.25 0.5 at 1
its highest m there: 0.496, too low to establish an order with one wavevector
m stays large well above the peak of its variance, so that peak may lie below the temperature at which the order is lost

The lowest order after its own relaxation in r²SCAN+U+D4, polymorph S9. A supercell has its own k-mesh, so this energy doesn't compare with the primitive cell's
state         atoms  volume (Å³ an atom)  space group  E (eV)         gap (eV)  moments (μB)
lowest order  88     30.465               Cm           -275336.17029  2.68      Mn |m| 4.45 to 4.60



Our DFT code, the lowest of the runs with spin–orbit coupling, polymorph S9. Fully relativistic potentials give this energy a zero of its own.
Magnetization: |M| = 9.9970 μB,  M = (-7.3727, -0.5608, -6.7283) μB
E sigma→0 (E₀):  -275133.801269 eV
--- Hubbard shell moments (per corrected site; Tr N in electrons; μ in μ_B) ---
  shell 0 (Mn): Tr N=5.2372  μ_S=(-3.4805, -0.2646, -3.1760)  μ_L=(-0.0065, -0.0004, -0.0048)  μ=(-3.4869, -0.2650, -3.1808)
  shell 1 (Mn): Tr N=5.2101  μ_S=(-3.5154, -0.2674, -3.2079)  μ_L=(-0.0053, -0.0004, -0.0059)  μ=(-3.5207, -0.2678, -3.2138)
  shell 2 (Mn): Tr N=5.2624  μ_S=(+3.4614, +0.2633, +3.1589)  μ_L=(+0.0058, +0.0005, +0.0055)  μ=(+3.4673, +0.2638, +3.1643)
  shell 3 (Mn): Tr N=5.2075  μ_S=(+3.5184, +0.2676, +3.2107)  μ_L=(+0.0055, +0.0005, +0.0056)  μ=(+3.5239, +0.2681, +3.2164)
  shell 4 (Mn): Tr N=5.2395  μ_S=(+3.4845, +0.2651, +3.1797)  μ_L=(+0.0044, +0.0004, +0.0040)  μ=(+3.4889, +0.2655, +3.1837)
  (the other shells' lines are left out)



Our DFT code, high-frequency dielectric response in HSE06, polymorph S9
The run left the spins that it started with, so it sets no share of exact exchange, and the final method is HSE06+D4.

On the structure relaxed in HSE06+D4, polymorph S9 (88 atoms, Cm, 29.839 Å³ an atom). The gaps are between the points of a coarse k-mesh, and so are upper limits
method and order          E (eV)         gap (eV)  net moment (μB)  moments (μB)
HSE06+D4, lowest order    -274785.43462  3.135     -10.0            Mn |m| 4.36 to 4.56
HSE06+D4, parallel spins  -274784.30649  2.523     100.0            Mn |m| 4.41 to 4.57

The lowest order's own cell after that relaxation, and its moments over 0.3 μB, polymorph S9
a =   0.0028  -8.3399  -0.0016  (Å; length 8.340)
b = -10.8845   2.0886   0.0105  (Å; length 11.083)
c =  -1.7536   2.0799 -28.9268  (Å; length 29.054)
element  fractional position   moment (μB)
Mn       0.4072 0.0216 0.6086  -4.40
Mn       0.3350 0.6199 0.7247  -4.54
Mn       0.1564 0.9380 0.6897  +4.36
Mn       0.1748 0.7289 0.9678  +4.55
Mn       0.1109 0.9524 0.4885  +4.40
Mn       0.1665 0.5581 0.1096  -4.42
Mn       0.0956 0.1636 0.2228  -4.53
Mn       0.4180 0.4832 0.1931  +4.38
Mn       0.4366 0.2668 0.4760  -4.54
Mn       0.3520 0.4030 0.0031  +4.41
Mn       0.9074 0.0219 0.6085  -4.39
Mn       0.8350 0.6200 0.7247  -4.54
Mn       0.6564 0.9379 0.6896  +4.37
Mn       0.6746 0.7292 0.9677  -4.56
Mn       0.6108 0.9523 0.4881  -4.42
Mn       0.6661 0.5574 0.1099  -4.42
Mn       0.5953 0.1626 0.2231  +4.53
Mn       0.9188 0.4831 0.1931  +4.38
Mn       0.9368 0.2664 0.4761  +4.53
Mn       0.8516 0.4027 0.0025  -4.44
